# Phonons of F1-1 in DFT: Mg5Zn4O2F14

Calculated with VASP (r²SCAN+rVV10) and phonopy.

## The displacements

| Run | Atom | Displacement (Å) | Energy above the undisplaced cell (meV) | Restoring force over displacement (eV/Å²) | Electronic steps |
| --- | --- | --- | --- | --- | --- |
| 1 | O 1 | 0.0000 −0.0160 −0.0120 | 3.08 | 15.029 | 14 |
| 2 | O 1 | −0.0000 −0.0160 0.0120 | 3.20 | 16.265 | 15 |
| 3 | O 1 | −0.0199 0.0016 0.0000 | 2.52 | 14.364 | 14 |
| 4 | O 5 | 0.0000 −0.0160 −0.0120 | 3.12 | 15.292 | 12 |
| 5 | O 5 | −0.0000 −0.0160 0.0120 | 3.23 | 16.527 | 14 |
| 6 | O 5 | −0.0199 0.0016 0.0000 | 3.27 | 13.942 | 13 |
| 7 | F 9 | 0.0000 −0.0160 −0.0120 | 1.25 | 6.126 | 14 |
| 8 | F 9 | −0.0000 −0.0160 0.0120 | 1.29 | 6.572 | 12 |
| 9 | F 9 | −0.0199 0.0016 0.0000 | 1.07 | 6.795 | 14 |
| 10 | F 13 | 0.0000 −0.0160 −0.0120 | 1.34 | 6.487 | 12 |
| 11 | F 13 | −0.0000 −0.0160 0.0120 | 1.33 | 6.921 | 12 |
| 12 | F 13 | −0.0199 0.0016 0.0000 | 1.68 | 7.026 | 12 |
| 13 | F 17 | 0.0000 −0.0160 −0.0120 | 1.63 | 8.062 | 14 |
| 14 | F 17 | −0.0000 −0.0160 0.0120 | 1.51 | 7.615 | 14 |
| 15 | F 17 | −0.0199 0.0016 0.0000 | 2.06 | 8.523 | 14 |
| 16 | F 21 | 0.0000 −0.0160 −0.0120 | 1.49 | 8.025 | 12 |
| 17 | F 21 | −0.0000 −0.0160 0.0120 | 1.63 | 7.644 | 14 |
| 18 | F 21 | −0.0199 0.0016 0.0000 | 1.86 | 8.324 | 13 |
| 19 | F 25 | 0.0000 −0.0160 −0.0120 | 1.58 | 7.648 | 12 |
| 20 | F 25 | −0.0000 −0.0160 0.0120 | 1.55 | 8.038 | 13 |
| 21 | F 25 | −0.0199 0.0016 0.0000 | 1.46 | 8.458 | 15 |
| 22 | F 29 | 0.0000 −0.0160 −0.0120 | 1.52 | 7.791 | 12 |
| 23 | F 29 | −0.0000 −0.0160 0.0120 | 1.50 | 7.386 | 12 |
| 24 | F 29 | −0.0199 0.0016 0.0000 | 1.59 | 7.797 | 12 |
| 25 | F 33 | 0.0000 −0.0160 −0.0120 | 1.39 | 7.390 | 14 |
| 26 | F 33 | −0.0000 −0.0160 0.0120 | 1.45 | 6.974 | 12 |
| 27 | F 33 | −0.0199 0.0016 0.0000 | 1.43 | 6.987 | 12 |
| 28 | F 37 | 0.0000 −0.0160 −0.0120 | 1.55 | 7.708 | 15 |
| 29 | F 37 | −0.0000 −0.0160 0.0120 | 1.61 | 8.119 | 13 |
| 30 | F 37 | −0.0199 0.0016 0.0000 | 1.84 | 8.600 | 12 |
| 31 | F 41 | 0.0000 −0.0160 −0.0120 | 1.55 | 7.560 | 12 |
| 32 | F 41 | −0.0000 −0.0160 0.0120 | 1.54 | 7.957 | 12 |
| 33 | F 41 | −0.0199 0.0016 0.0000 | 1.75 | 8.285 | 14 |
| 34 | F 45 | 0.0000 −0.0160 −0.0120 | 1.35 | 7.530 | 12 |
| 35 | F 45 | −0.0000 −0.0160 0.0120 | 1.56 | 7.098 | 14 |
| 36 | F 45 | −0.0199 0.0016 0.0000 | 1.20 | 6.937 | 13 |
| 37 | F 49 | 0.0000 −0.0160 −0.0120 | 1.62 | 7.673 | 15 |
| 38 | F 49 | −0.0000 −0.0160 0.0120 | 1.54 | 8.119 | 12 |
| 39 | F 49 | −0.0199 0.0016 0.0000 | 1.51 | 8.628 | 13 |
| 40 | F 53 | 0.0000 −0.0160 −0.0120 | 1.59 | 7.523 | 12 |
| 41 | F 53 | −0.0000 −0.0160 0.0120 | 1.48 | 7.919 | 12 |
| 42 | F 53 | −0.0199 0.0016 0.0000 | 1.45 | 8.092 | 14 |
| 43 | F 57 | 0.0000 −0.0160 −0.0120 | 1.52 | 7.963 | 12 |
| 44 | F 57 | −0.0000 −0.0160 0.0120 | 1.57 | 7.555 | 12 |
| 45 | F 57 | −0.0199 0.0016 0.0000 | 1.52 | 8.350 | 14 |
| 46 | F 61 | 0.0000 −0.0160 −0.0120 | 1.57 | 8.159 | 14 |
| 47 | F 61 | −0.0000 −0.0160 0.0120 | 1.60 | 7.748 | 12 |
| 48 | F 61 | −0.0199 0.0016 0.0000 | 1.58 | 8.731 | 12 |
| 49 | Mg 65 | 0.0000 −0.0160 −0.0120 | 2.60 | 13.059 | 13 |
| 50 | Mg 65 | −0.0000 −0.0160 0.0120 | 2.61 | 13.041 | 13 |
| 51 | Mg 65 | −0.0199 0.0016 0.0000 | 2.06 | 11.317 | 13 |
| 52 | Mg 69 | 0.0000 −0.0160 −0.0120 | 2.63 | 13.074 | 12 |
| 53 | Mg 69 | −0.0000 −0.0160 0.0120 | 2.59 | 13.098 | 12 |
| 54 | Mg 69 | −0.0199 0.0016 0.0000 | 2.43 | 11.415 | 14 |
| 55 | Mg 73 | 0.0000 −0.0160 −0.0120 | 2.60 | 12.981 | 14 |
| 56 | Mg 73 | −0.0000 −0.0160 0.0120 | 2.62 | 13.029 | 13 |
| 57 | Mg 73 | −0.0199 0.0016 0.0000 | 1.91 | 10.996 | 12 |
| 58 | Mg 77 | 0.0000 −0.0160 −0.0120 | 2.62 | 13.035 | 14 |
| 59 | Mg 77 | −0.0000 −0.0160 0.0120 | 2.59 | 13.034 | 14 |
| 60 | Mg 77 | −0.0199 0.0016 0.0000 | 2.33 | 11.402 | 12 |
| 61 | Mg 81 | 0.0000 −0.0160 −0.0120 | 2.59 | 12.576 | 15 |
| 62 | Mg 81 | −0.0000 −0.0160 0.0120 | 2.44 | 12.562 | 14 |
| 63 | Mg 81 | −0.0199 0.0016 0.0000 | 2.95 | 13.144 | 14 |
| 64 | Zn 85 | 0.0000 −0.0160 −0.0120 | 2.31 | 11.227 | 12 |
| 65 | Zn 85 | −0.0000 −0.0160 0.0120 | 2.03 | 11.020 | 13 |
| 66 | Zn 85 | −0.0199 0.0016 0.0000 | 2.03 | 12.209 | 13 |
| 67 | Zn 89 | 0.0000 −0.0160 −0.0120 | 2.84 | 14.224 | 14 |
| 68 | Zn 89 | −0.0000 −0.0160 0.0120 | 2.69 | 13.557 | 15 |
| 69 | Zn 89 | −0.0199 0.0016 0.0000 | 2.25 | 8.546 | 13 |
| 70 | Zn 93 | 0.0000 −0.0160 −0.0120 | 2.01 | 10.221 | 14 |
| 71 | Zn 93 | −0.0000 −0.0160 0.0120 | 2.16 | 11.091 | 12 |
| 72 | Zn 93 | −0.0199 0.0016 0.0000 | 3.28 | 14.993 | 13 |
| 73 | Zn 97 | 0.0000 −0.0160 −0.0120 | 3.00 | 15.121 | 14 |
| 74 | Zn 97 | −0.0000 −0.0160 0.0120 | 2.67 | 14.000 | 14 |
| 75 | Zn 97 | −0.0199 0.0016 0.0000 | 1.68 | 8.102 | 13 |
| 76 | O 1 | −0.0000 0.0160 0.0120 | 3.19 | 16.268 | 15 |
| 77 | O 1 | 0.0000 0.0160 −0.0120 | 3.08 | 15.026 | 13 |
| 78 | O 1 | 0.0199 −0.0016 −0.0000 | 3.27 | 14.593 | 12 |
| 79 | O 5 | −0.0000 0.0160 0.0120 | 3.26 | 16.522 | 13 |
| 80 | O 5 | 0.0000 0.0160 −0.0120 | 3.15 | 15.286 | 13 |
| 81 | O 5 | 0.0199 −0.0016 −0.0000 | 2.26 | 13.766 | 12 |
| 82 | F 9 | −0.0000 0.0160 0.0120 | 1.28 | 6.576 | 12 |
| 83 | F 9 | 0.0000 0.0160 −0.0120 | 1.23 | 6.139 | 15 |
| 84 | F 9 | 0.0199 −0.0016 −0.0000 | 1.58 | 6.526 | 12 |
| 85 | F 13 | −0.0000 0.0160 0.0120 | 1.33 | 6.942 | 14 |
| 86 | F 13 | 0.0000 0.0160 −0.0120 | 1.34 | 6.507 | 14 |
| 87 | F 13 | 0.0199 −0.0016 −0.0000 | 1.16 | 7.253 | 14 |
| 88 | F 17 | −0.0000 0.0160 0.0120 | 1.51 | 7.605 | 15 |
| 89 | F 17 | 0.0000 0.0160 −0.0120 | 1.63 | 8.057 | 13 |
| 90 | F 17 | 0.0199 −0.0016 −0.0000 | 1.38 | 8.744 | 12 |
| 91 | F 21 | −0.0000 0.0160 0.0120 | 1.63 | 7.637 | 12 |
| 92 | F 21 | 0.0000 0.0160 −0.0120 | 1.49 | 8.014 | 12 |
| 93 | F 21 | 0.0199 −0.0016 −0.0000 | 1.51 | 8.476 | 13 |
| 94 | F 25 | −0.0000 0.0160 0.0120 | 1.54 | 8.053 | 12 |
| 95 | F 25 | 0.0000 0.0160 −0.0120 | 1.58 | 7.660 | 12 |
| 96 | F 25 | 0.0199 −0.0016 −0.0000 | 1.88 | 8.254 | 15 |
| 97 | F 29 | −0.0000 0.0160 0.0120 | 1.51 | 7.375 | 15 |
| 98 | F 29 | 0.0000 0.0160 −0.0120 | 1.52 | 7.766 | 13 |
| 99 | F 29 | 0.0199 −0.0016 −0.0000 | 1.57 | 8.023 | 14 |
| 100 | F 33 | −0.0000 0.0160 0.0120 | 1.46 | 6.942 | 13 |
| 101 | F 33 | 0.0000 0.0160 −0.0120 | 1.39 | 7.373 | 12 |
| 102 | F 33 | 0.0199 −0.0016 −0.0000 | 1.33 | 6.904 | 12 |
| 103 | F 37 | −0.0000 0.0160 0.0120 | 1.61 | 8.134 | 13 |
| 104 | F 37 | 0.0000 0.0160 −0.0120 | 1.55 | 7.723 | 13 |
| 105 | F 37 | 0.0199 −0.0016 −0.0000 | 1.60 | 8.693 | 12 |
| 106 | F 41 | −0.0000 0.0160 0.0120 | 1.55 | 7.945 | 13 |
| 107 | F 41 | 0.0000 0.0160 −0.0120 | 1.55 | 7.547 | 12 |
| 108 | F 41 | 0.0199 −0.0016 −0.0000 | 1.59 | 8.375 | 13 |
| 109 | F 45 | −0.0000 0.0160 0.0120 | 1.55 | 7.103 | 12 |
| 110 | F 45 | 0.0000 0.0160 −0.0120 | 1.36 | 7.529 | 14 |
| 111 | F 45 | 0.0199 −0.0016 −0.0000 | 1.63 | 7.239 | 12 |
| 112 | F 49 | −0.0000 0.0160 0.0120 | 1.55 | 8.141 | 13 |
| 113 | F 49 | 0.0000 0.0160 −0.0120 | 1.61 | 7.684 | 13 |
| 114 | F 49 | 0.0199 −0.0016 −0.0000 | 1.90 | 8.386 | 14 |
| 115 | F 53 | −0.0000 0.0160 0.0120 | 1.48 | 7.904 | 12 |
| 116 | F 53 | 0.0000 0.0160 −0.0120 | 1.58 | 7.502 | 12 |
| 117 | F 53 | 0.0199 −0.0016 −0.0000 | 1.75 | 7.934 | 14 |
| 118 | F 57 | −0.0000 0.0160 0.0120 | 1.58 | 7.560 | 13 |
| 119 | F 57 | 0.0000 0.0160 −0.0120 | 1.52 | 7.965 | 13 |
| 120 | F 57 | 0.0199 −0.0016 −0.0000 | 1.79 | 8.188 | 14 |
| 121 | F 61 | −0.0000 0.0160 0.0120 | 1.62 | 7.734 | 13 |
| 122 | F 61 | 0.0000 0.0160 −0.0120 | 1.56 | 8.148 | 12 |
| 123 | F 61 | 0.0199 −0.0016 −0.0000 | 1.86 | 8.613 | 12 |
| 124 | Mg 65 | −0.0000 0.0160 0.0120 | 2.61 | 13.038 | 12 |
| 125 | Mg 65 | 0.0000 0.0160 −0.0120 | 2.61 | 13.056 | 14 |
| 126 | Mg 65 | 0.0199 −0.0016 −0.0000 | 2.47 | 11.347 | 13 |
| 127 | Mg 69 | −0.0000 0.0160 0.0120 | 2.59 | 13.101 | 12 |
| 128 | Mg 69 | 0.0000 0.0160 −0.0120 | 2.63 | 13.076 | 15 |
| 129 | Mg 69 | 0.0199 −0.0016 −0.0000 | 2.14 | 11.411 | 14 |
| 130 | Mg 73 | −0.0000 0.0160 0.0120 | 2.61 | 13.027 | 13 |
| 131 | Mg 73 | 0.0000 0.0160 −0.0120 | 2.59 | 12.984 | 13 |
| 132 | Mg 73 | 0.0199 −0.0016 −0.0000 | 2.50 | 11.080 | 12 |
| 133 | Mg 77 | −0.0000 0.0160 0.0120 | 2.60 | 13.034 | 13 |
| 134 | Mg 77 | 0.0000 0.0160 −0.0120 | 2.62 | 13.036 | 14 |
| 135 | Mg 77 | 0.0199 −0.0016 −0.0000 | 2.22 | 11.393 | 14 |
| 136 | Mg 81 | −0.0000 0.0160 0.0120 | 2.45 | 12.568 | 13 |
| 137 | Mg 81 | 0.0000 0.0160 −0.0120 | 2.58 | 12.583 | 12 |
| 138 | Mg 81 | 0.0199 −0.0016 −0.0000 | 2.28 | 12.964 | 14 |
| 139 | Zn 85 | −0.0000 0.0160 0.0120 | 2.09 | 11.200 | 12 |
| 140 | Zn 85 | 0.0000 0.0160 −0.0120 | 2.24 | 11.117 | 12 |
| 141 | Zn 85 | 0.0199 −0.0016 −0.0000 | 2.74 | 11.982 | 14 |
| 142 | Zn 89 | −0.0000 0.0160 0.0120 | 2.66 | 13.575 | 12 |
| 143 | Zn 89 | 0.0000 0.0160 −0.0120 | 2.86 | 14.382 | 12 |
| 144 | Zn 89 | 0.0199 −0.0016 −0.0000 | 1.55 | 10.044 | 14 |
| 145 | Zn 93 | −0.0000 0.0160 0.0120 | 2.25 | 10.881 | 12 |
| 146 | Zn 93 | 0.0000 0.0160 −0.0120 | 1.94 | 9.800 | 14 |
| 147 | Zn 93 | 0.0199 −0.0016 −0.0000 | 2.76 | 15.322 | 13 |
| 148 | Zn 97 | −0.0000 0.0160 0.0120 | 2.82 | 13.536 | 14 |
| 149 | Zn 97 | 0.0000 0.0160 −0.0120 | 2.92 | 14.263 | 14 |
| 150 | Zn 97 | 0.0199 −0.0016 −0.0000 | 1.90 | 9.916 | 14 |

## The run that the report quotes

```
DAV:   7    -0.739756663793E+03   -0.17937E-04   -0.17058E-03  7096   0.300E-01    0.324E-02
DAV:   8    -0.739756673402E+03   -0.96089E-05   -0.44375E-04  5224   0.228E-01    0.180E-02
DAV:   9    -0.739756634849E+03    0.38552E-04   -0.95163E-05  6360   0.163E-01    0.883E-03
DAV:  10    -0.739756565286E+03    0.69563E-04   -0.25478E-05  5800   0.568E-02    0.583E-03
DAV:  11    -0.739756539206E+03    0.26080E-04   -0.37000E-06  3448   0.555E-02    0.335E-03
DAV:  12    -0.739756532419E+03    0.67868E-05   -0.42102E-06  3352   0.683E-02    0.185E-03
DAV:  13    -0.739756533597E+03   -0.11776E-05   -0.23069E-05  4760   0.355E-02
   1 F= -.73975653E+03 E0= -.73975653E+03  d E =-.156532E-17
```

```
  FREE ENERGIE OF THE ION-ELECTRON SYSTEM (eV)
  ---------------------------------------------------
  free  energy   TOTEN  =      -739.75653360 eV

  energy  without entropy=     -739.75653360  energy(sigma->0) =     -739.75653360
 POSITION                                       TOTAL-FORCE (eV/Angst)
 -----------------------------------------------------------------------------------
     -9.39550     -4.63650     -0.27559         0.076236     -0.000859     -0.036336
     -9.39550     -1.54550     -0.27559        -0.011959      0.006980      0.002541
     -9.39550    -10.81850     -0.27559        -0.013153      0.000099     -0.000469
     -9.39550     -7.72750     -0.27559        -0.010878     -0.005044      0.001083
    -11.18468     -3.09100     -2.61210         0.020750      0.002185     -0.001399
    -11.19945     -6.18200      2.04672         0.022143     -0.002487      0.006764
    -11.19945     -3.09100      2.04672         0.022268      0.001129      0.007032
    -11.18468     -6.18200     -2.61210         0.021583     -0.003865     -0.001272
     -8.26166     -3.09100     -2.41888         0.004883     -0.009699      0.016179
     -8.27643     -6.18200      2.23994        -0.001520     -0.000072      0.005452
     -8.27643     -3.09100      2.23994        -0.001424      0.002021      0.006229
     -8.26166     -6.18200     -2.41888         0.004664      0.005951      0.013204
    -12.27335     -4.63650     -0.07652         0.004458      0.000622      0.006264
    -12.27335     -1.54550     -0.07652         0.010034      0.000628      0.003567
    -12.27335    -10.81850     -0.07652         0.010525      0.000448      0.003003
    -12.27335     -7.72750     -0.07652         0.010319      0.000644      0.003201
    -14.47747     -3.09100     -0.21555         0.008420      0.000554     -0.003628
    -14.47747      0.00000     -0.21555         0.008871      0.000331     -0.003542
    -14.47747     -9.27300     -0.21555         0.008829      0.000237     -0.003641
    -14.47747     -6.18200     -0.21555         0.008462     -0.000022     -0.003657
    -18.93611     -3.09100     -0.26433         0.005519      0.000168     -0.008726
    -18.93611      0.00000     -0.26433         0.005646      0.000111     -0.008624
    -18.93611     -9.27300     -0.26433         0.005726      0.000168     -0.008555
    -18.93611     -6.18200     -0.26433         0.005627      0.000233     -0.008629
     -1.31797     -4.63650     -2.15521        -0.015621      0.000111      0.002381
     -1.33274     -7.72750      2.50361        -0.015043     -0.000228      0.002251
     -1.33274     -4.63650      2.50361        -0.014726      0.000133      0.002174
     -1.31797     -7.72750     -2.15521        -0.015071      0.000492      0.002272
     -4.13838     -4.63650     -0.26278        -0.010760     -0.000126     -0.009051
     -4.13838     -1.54550     -0.26278        -0.001105     -0.001876     -0.002135
     -4.13838    -10.81850     -0.26278        -0.000218      0.000349      0.000354
     -4.13838     -7.72750     -0.26278        -0.001659      0.002794     -0.002348
    -13.80393     -4.63650     -2.51081        -0.005861     -0.000051      0.000780
    -13.81870     -7.72750      2.14801        -0.005800      0.000333      0.001109
    -13.81870     -4.63650      2.14801        -0.005741      0.000141      0.001495
    -13.80393     -7.72750     -2.51081        -0.005719     -0.000070      0.001077
    -16.67833     -4.63650     -4.46487         0.003266      0.000301     -0.000353
    -16.69310     -7.72750      0.19395         0.003236      0.000272     -0.000337
    -16.69310     -4.63650      0.19395         0.003159      0.000310     -0.000333
    -16.69310     -1.54550      0.19395         0.003203      0.000328     -0.000349
     -1.85468     -9.27300      0.17006         0.000257      0.000284      0.003077
     -1.85468     -6.18200      0.17006        -0.000108      0.000825      0.002078
     -1.85468     -3.09100      0.17006        -0.000067     -0.000502      0.002102
     -1.83991     -6.18200     -4.48876         0.000286      0.000141      0.003113
     -6.69132     -3.09100     -0.22777         0.028040      0.014191      0.011073
     -6.69132     -0.00000     -0.22777         0.003049     -0.000726     -0.003724
     -6.69132     -9.27300     -0.22777         0.003118      0.002169     -0.004245
     -6.69132     -6.18200     -0.22777         0.032239     -0.020745      0.016107
     -5.83982     -4.63650     -2.14407         0.065178     -0.001294     -0.037433
     -5.85459     -7.72750      2.51475         0.000098     -0.005421      0.001722
     -5.85459     -4.63650      2.51475        -0.000273      0.000248     -0.001384
     -5.83982     -7.72750     -2.14407        -0.000966      0.007214      0.002605
    -16.12159     -3.09100     -2.14313        -0.011091      0.000037      0.005008
    -16.13636     -6.18200      2.51569        -0.011009      0.000022      0.005082
    -16.13636     -3.09100      2.51569        -0.011020      0.000020      0.005083
    -16.12159     -6.18200     -2.14313        -0.011049      0.000003      0.005010
    -18.39917     -4.63650     -2.58956        -0.010373      0.000047     -0.004327
    -18.41394     -7.72750      2.06926        -0.010371     -0.000050     -0.004320
    -18.41394     -4.63650      2.06926        -0.010282     -0.000027     -0.004385
    -18.41394     -1.54550      2.06926        -0.010285      0.000021     -0.004390
     -3.57274     -9.27300      2.04766        -0.014102     -0.003431     -0.001971
     -3.57274     -6.18200      2.04766        -0.009620      0.000102     -0.005380
     -3.57274     -3.09100      2.04766        -0.009703      0.000035     -0.005200
     -3.55797     -6.18200     -2.61116        -0.014280      0.003360     -0.001768
    -17.54630     -9.27300      1.13275        -0.004250      0.000148     -0.001740
    -17.54630     -6.18200      1.13275        -0.004249      0.000170     -0.001709
    -17.54630     -3.09100      1.13275        -0.004243      0.000124     -0.001642
    -17.53153     -6.18200     -3.52607        -0.004273      0.000113     -0.001678
     -2.70937     -4.63650     -3.55268         0.014613      0.000257     -0.002404
     -2.72414     -7.72750      1.10614         0.011909      0.001171      0.000934
     -2.72414     -4.63650      1.10614         0.013920      0.000266      0.005085
     -2.72414     -1.54550      1.10614         0.011796     -0.000789      0.000600
    -15.28242     -4.63650     -1.18110        -0.008309      0.000218     -0.001395
    -15.28242     -1.54550     -1.18110        -0.008674      0.000069     -0.001521
    -15.29719     -4.63650      3.47772        -0.008793      0.000222     -0.001615
    -15.28242     -7.72750     -1.18110        -0.008718      0.000363     -0.001499
     -0.45552     -3.09100     -1.21992         0.009515      0.000510      0.000331
     -0.47029     -6.18200      3.43890         0.008813      0.000339      0.000242
     -0.45552     -9.27300     -1.21992         0.008843     -0.000009      0.000235
     -0.45552     -6.18200     -1.21992         0.009548     -0.000146      0.000321
     -4.95815     -3.09100     -1.24542         0.038393      0.029863      0.009262
     -4.97292     -6.18200      3.41340         0.010527      0.001740      0.005613
     -4.95815     -9.27300     -1.24542         0.010829     -0.001989      0.005524
     -4.95815     -6.18200     -1.24542         0.042866     -0.028996      0.008080
    -12.96485     -9.27300      1.11847        -0.014640      0.001066      0.010182
    -12.96485     -6.18200      1.11847        -0.014737      0.002156      0.008071
    -12.96485     -3.09100      1.11847        -0.014749     -0.000339      0.008003
    -12.95008     -6.18200     -3.54035        -0.014877      0.000809      0.009990
     -9.66485     -9.27300      0.83742         0.022578     -0.000147      0.008755
     -9.66485     -6.18200      0.83742         0.019974      0.019928     -0.015867
     -9.66485     -3.09100      0.83742         0.021488     -0.017713     -0.017386
     -9.65009     -6.18200     -3.82140         0.020303      0.001990      0.005816
     -7.61739     -4.63809     -1.17935        -0.292688      0.022250      0.024234
     -7.63732     -1.54550     -1.17933        -0.018815     -0.001438     -0.013116
     -7.65209     -4.63650      3.47949        -0.006388     -0.002778     -0.006260
     -7.63732     -7.72750     -1.17933        -0.019731     -0.011888     -0.013028
    -10.90877     -4.63650     -1.50653         0.027267     -0.003948      0.009025
    -10.90877     -1.54550     -1.50653         0.002645     -0.007162     -0.002055
    -10.92354     -4.63650      3.15229         0.001129     -0.004515     -0.003843
    -10.90877     -7.72750     -1.50653         0.001943     -0.002108     -0.002108
 -----------------------------------------------------------------------------------
    total drift:                                0.056046     -0.019526      0.062681
```

## Frequencies at the wave vectors that the supercell holds, in THz

(0.250, 0.500, 0.000): 2.07 2.49 2.88 3.07 3.58 3.69 4.08 4.24 4.37 4.47 4.64 4.68 4.77 4.79 5.00 5.13 5.19 5.26 5.43 5.61 5.77 6.09 6.25 6.48 6.65 6.82 7.21 7.36 7.64 7.70 7.76 7.85 7.98 8.10 8.20 8.35 8.79 9.14 9.48 9.59 9.87 10.09 10.32 10.42 10.50 10.53 10.66 11.04 11.50 11.67 11.81 12.07 12.17 12.39 12.43 12.51 12.79 13.00 13.25 13.55 13.86 14.22 14.29 14.54 15.03 15.16 15.34 15.51 15.70 16.16 16.21 16.28 16.39 17.23 17.40

(0.500, 0.000, 0.000): 2.71 2.72 3.02 3.66 4.07 4.21 4.35 4.54 4.91 5.04 5.22 5.35 5.53 5.67 5.78 5.94 6.02 6.14 6.19 6.23 6.31 6.58 6.70 6.80 7.17 7.21 7.37 7.44 7.54 7.62 7.66 7.69 7.91 7.93 8.43 8.88 8.93 9.11 9.64 9.91 10.10 10.15 10.46 10.80 10.88 10.91 11.26 11.27 11.29 11.40 12.03 12.21 12.25 12.42 12.54 12.70 12.98 13.02 13.18 13.57 14.25 14.41 14.55 14.70 14.88 15.06 15.18 15.33 15.41 15.45 15.48 15.84 15.92 17.92 18.14
